# Electron–phonon coupling and superconductivity: KAsPo3, polymorph S8

The DFT runs are in VASP (r²SCAN+rVV10).

The nominal charges in KAsPo3 are K +1, As +5 and Po -2.

Formal electron–phonon coupling of polymorph S8, by frozen phonons at Γ alone, in the cell of 60 atoms (r²SCAN+rVV10, on the modes of the learned potential PET-MAD, with each group's stiffness from DFT; 3 patterns of signs; Gaussians of 0.15 eV in the average over the Fermi surface)
Structure: S8 (P1), 60 atoms
| Quantity | Value | Error bar |
| --- | --- | --- |
| Coupling λ | 1.92 | ±0.95 |
| Logarithmic mean phonon (K) | 31 | not estimated |
| Sommerfeld coefficient, with the factor 1 + λ (mJ/(K² mol of atoms)) | 0.93 | ±0.32 |

Formal superconducting temperature by Allen and Dynes's formula (K)
| Coulomb repulsion μ*, a setting | At λ = 1.92 | At λ = 0.97 | At λ = 2.88 |
| --- | --- | --- | --- |
| 0 | 7.1 | 3.5 | 9.9 |
| 0.1 | 5.1 | 2.2 | 7.3 |
| 0.13 | 4.7 | 1.8 | 6.7 |
| 0.16 | 4.2 | 1.5 | 6.2 |

By group of phonons
| Frequency (THz) | Modes | Part of λ | DFT's stiffness over PET-MAD's |
| --- | --- | --- | --- |
| 0.6 | 12 | 1.680 ± 0.311 | 1.07 |
| 1.1 | 33 | 0.116 ± 0.031 | 1.10 |
| 2.0 | 61 | 0.106 ± 0.025 | 1.20 |
| 3.3 | 39 | 0.016 ± 0.001 | 1.20 |
| 5.5 | 32 | 0.005 ± 0.001 | 1.14 |

Against the smearing. λ and the Sommerfeld coefficient take the density of states at 0.1 eV, 0.135 per eV and atom, the narrowest width that agrees within a tenth with the 0.125 of the carriers' calculation, which interpolates the bands and smears them as at 300 K. Their difference is taken as its error, which that choice keeps under a tenth.
| Gaussians' width (eV) | States per eV and atom at the Fermi level | λ in 60 atoms, at a fixed density of states |
| --- | --- | --- |
| 0.05 | 0.0968 | 0.949 |
| 0.1 | 0.1349 | 2.233 |
| 0.15 | 0.1622 | 1.923 |
| 0.2 | 0.1821 | 1.595 |
| 0.3 | 0.2162 | 1.033 |

Sources of the error bar on λ
| Sampling | Difference from the smaller cell, its sampling included | Gaussians' width in the average | In the density of states | In quadrature |
| --- | --- | --- | --- | --- |
| 0.313 | not tested | 0.890 | 0.136 | 0.954 |

Limits
The carriers' calculation finds plasma energies of 0.46, 0.65 and 5.17 eV, so the Fermi surface is nearly flat sheets, which nest. Such a metal's coupling can drive a distortion in place of pairing, its λ need not converge as the Gaussians narrow, and the isotropic theory doesn't hold for it.
So λ, the mean phonon, the Sommerfeld coefficient and the temperatures are all formal, for an undistorted metal without moments.
λ changes by over a quarter among the Gaussians' widths that were tried, on a mesh of 4 wave vectors. Its bar holds that change, and no finer mesh was tried.
On this mesh pairs of different states have all the weight, so the states' own shifts add nothing to λ, which no bar covers.
The supercell is the primitive cell, so only the phonons at Γ are sampled, and no acoustic ones. No bar covers that, and it may be the largest error.
The Coulomb repulsion μ* wasn't calculated, so the temperature is given for several settings, and always with the same mean phonon.
Every mode takes its group's mean correction to the stiffness, though the coupling itself softens the modes that couple most. Using the mean therefore tends to underestimate λ, which no bar covers.
The theory is isotropic and harmonic. Spin polarisation, spin fluctuations and spin–orbit coupling are left out, and no bar covers those or the functional's error.
Relaxed in PET-MAD the atoms moved by up to 0.34 Å, so its curvatures were taken at DFT's positions.

Wall time and hardware
Phonons by finite displacements in PET-MAD, supercells of 60 atoms: 81 s of wall time on 16 virtual x86-64 CPUs (AMD EPYC), loading included
VASP, r²SCAN+rVV10, 60 atoms on 40 wave vectors: 6026 s of wall time on 60 virtual x86-64 CPUs
VASP, r²SCAN+rVV10, displaced supercell of 60 atoms on 4 wave vectors: a median of 895 s of wall time each over 30 runs, on 60 virtual x86-64 CPUs
